# A pull to the peak of the stress for F1-1: FeCuNiO3

Its self-consistent runs, the preliminary ones and those for corrections included. Energies and band edges depend on the program, functional, cutoff and k-points. A gap that is reported also takes in k-points off these meshes
| Program | Functional | Cutoff (eV) | Cell | Å³/atom | k-points | Energy (eV) | Band edges on its mesh (eV) | Pressure (GPa) | Largest force (eV/Å) |
| --- | --- | --- | --- | --- | --- | --- | --- | --- | --- |
| Our DFT code | r2scan+rvv10 (spin) | 500 | Cu4Ni4Fe4O12 | 10.490 | 15 | −74655.27691 | 11.8932 12.3656 | −1.933 | 0.2607 |
| Our DFT code | r2scan+rvv10 (spin) | 500 | Cu4Ni4Fe4O12 | 10.396 | 27 | −74655.32482 | 12.0048 12.5391 | −0.007 | 0.0041 |
| Our DFT code | r2scan+rvv10 (spin) | 500 | Cu4Ni4Fe4O12 | 10.396 | 56 | −74655.32481 | 12.0086 12.5412 | −0.007 | 0.0041 |
| Our DFT code | r2scan+rvv10 (spin) | 500 | Cu4Ni4Fe4O12 | 10.396 | 52 | −74655.32478 | 12.0055 12.5398 | −0.007 | 0.0041 |
| Our DFT code | r2scan+rvv10 (spin) | 500 | Cu4Ni4Fe4O12 | 10.442 | 44 | −74655.30180 | 11.9278 12.4388 | −1.330 | 0.0009 |
| Our DFT code | r2scan+rvv10 (spin) | 500 | Cu4Ni4Fe4O12 | 10.582 | 44 | −74655.26780 | 11.6723 12.2069 | −3.439 | 0.0006 |
| Our DFT code | r2scan+rvv10 (spin) | 500 | Cu4Ni4Fe4O12 | 10.488 | 44 | −74655.28761 | 11.8599 12.3767 | −2.044 | 0.0015 |
| Our DFT code | r2scan+rvv10 (spin) | 500 | Cu4Ni4Fe4O12 | 10.441 | 44 | −74655.30125 | 11.9282 12.4386 | −1.257 | 0.0006 |
| Our DFT code | r2scan+rvv10 (spin) | 500 | Cu4Ni4Fe4O12 | 10.417 | 44 | −74655.30364 | 11.9734 12.4797 | −0.912 | 0.0007 |
| Our DFT code | r2scan+rvv10 (spin) | 500 | Cu4Ni4Fe4O12 | 10.469 | 44 | −74654.97892 | 11.8655 12.3030 | −3.489 | 0.0005 |
| Our DFT code | r2scan+rvv10 (spin) | 500 | Cu4Ni4Fe4O12 | 10.490 | 44 | −74654.97986 | 11.8268 12.2717 | −3.803 | 0.0004 |
| Our DFT code | r2scan+rvv10 (spin) | 500 | Cu4Ni4Fe4O12 | 10.570 | 44 | −74653.95582 |  | −7.070 | 0.0039 |
| Our DFT code | r2scan+rvv10 (spin) | 500 | Cu4Ni4Fe4O12 | 10.613 | 44 | −74653.95784 |  | −7.618 | 0.0027 |
| Our DFT code | r2scan+rvv10 (spin) | 500 | Cu4Ni4Fe4O12 | 10.718 | 44 | −74652.32445 |  | −10.437 | 0.0092 |
| Our DFT code | r2scan+rvv10 (spin) | 500 | Cu4Ni4Fe4O12 | 10.770 | 44 | −74652.32851 |  | −10.988 | 0.0082 |
| Our DFT code | r2scan+rvv10 (spin) | 500 | Cu4Ni4Fe4O12 | 10.911 | 44 | −74650.64046 |  | −3.719 | 0.0091 |
| Our DFT code | r2scan+rvv10 (spin) | 500 | Cu4Ni4Fe4O12 | 11.204 | 44 | −74651.01853 |  | −3.719 | 0.0034 |
| Our DFT code | r2scan+rvv10 (spin) | 500 | Cu4Ni4Fe4O12 | 11.471 | 44 | −74651.15751 |  | −4.631 | 0.0053 |
| Our DFT code | r2scan+rvv10 (spin) | 500 | Cu4Ni4Fe4O12 | 11.538 | 44 | −74651.16157 |  | −5.032 | 0.0077 |
| Our DFT code | r2scan+rvv10 (spin) | 500 | Cu4Ni4Fe4O12 | 10.694 | 44 | −74653.21246 |  | −9.463 | 0.0081 |
| Our DFT code | r2scan+rvv10 (spin) | 500 | Cu4Ni4Fe4O12 | 10.842 | 44 | −74651.32363 |  | −12.163 | 0.0106 |
| Our DFT code | r2scan+rvv10 (spin) | 500 | Cu4Ni4Fe4O12 | 10.867 | 44 | −74651.32618 |  | −12.414 | 0.0105 |
| Our DFT code | r2scan+rvv10 (spin) | 500 | Cu4Ni4Fe4O12 | 10.819 | 44 | −74651.84090 |  | −11.751 | 0.0088 |
| Our DFT code | r2scan+rvv10 (spin) | 500 | Cu4Ni4Fe4O12 | 10.914 | 44 | −74650.78810 |  | −12.908 | 0.0095 |
